# Self-consistent phonons for S1: LuGa2W3

Its self-consistent runs, the preliminary ones and those for corrections included. Energies and band edges depend on the cutoff and k-points, and different programs and functionals share no zero
| Program | Functional | Cutoff (eV) | Cell | Å³/atom | k-points | Energy (eV) | Pressure (GPa) | Largest force (eV/Å) |
| --- | --- | --- | --- | --- | --- | --- | --- | --- |
| Our DFT code | r2scan+rvv10 | 500 | Lu4W12Ga8 | 17.092 | 10 | −214016.48479 | −0.013 | 0.1071 |
| Our DFT code | r2scan+rvv10 | 500 | Lu4W12Ga8 | 17.083 | 33 | −214016.55146 | 0.005 | 0.0023 |
| Our DFT code | r2scan+rvv10 | 500 | Lu4W12Ga8 | 17.083 | 72 | −214016.53933 | −0.001 | 0.0530 |
| Our DFT code | r2scan+rvv10 | 500 | Lu4W12Ga8 | 17.083 | 32 | −214016.53842 | 0.001 | 0.0452 |
| Our DFT code | r2scan+rvv10 | 500 | Lu8W24Ga16 | 17.442 | 16 | −428026.04198 | −0.036 | 3.6803 |
| Our DFT code | r2scan+rvv10 | 500 | Lu8W24Ga16 | 17.442 | 16 | −428027.93679 | −0.973 | 3.4863 |
| Our DFT code | r2scan+rvv10 | 500 | Lu8W24Ga16 | 17.442 | 16 | −428026.80912 | −1.622 | 3.4152 |
| Our DFT code | r2scan+rvv10 | 500 | Lu8W24Ga16 | 17.442 | 16 | −428027.54382 | −0.873 | 4.3966 |
| Our DFT code | r2scan+rvv10 | 500 | Lu8W24Ga16 | 17.442 | 16 | −428026.50228 | −0.148 | 4.3770 |
| Our DFT code | r2scan+rvv10 | 500 | Lu8W24Ga16 | 17.442 | 16 | −428027.50266 | −1.419 | 3.4790 |
| Our DFT code | r2scan+rvv10 | 500 | Lu8W24Ga16 | 17.442 | 16 | −428026.07514 | 0.395 | 3.8134 |
| Our DFT code | r2scan+rvv10 | 500 | Lu8W24Ga16 | 17.442 | 16 | −428027.94733 | −1.404 | 3.1396 |
| Our DFT code | r2scan+rvv10 | 500 | Lu8W24Ga16 | 17.442 | 16 | −428027.55905 | −0.571 | 3.3769 |
| Our DFT code | r2scan+rvv10 | 500 | Lu8W24Ga16 | 17.442 | 16 | −428028.53480 | −1.308 | 3.4006 |
| Our DFT code | r2scan+rvv10 | 500 | Lu8W24Ga16 | 17.442 | 16 | −428027.66978 | −0.685 | 3.0380 |
| Our DFT code | r2scan+rvv10 | 500 | Lu8W24Ga16 | 17.442 | 16 | −428025.94126 | −0.468 | 5.2477 |
| Our DFT code | r2scan+rvv10 | 500 | Lu8W24Ga16 | 17.442 | 16 | −428027.04322 | −1.659 | 3.1183 |
| Our DFT code | r2scan+rvv10 | 500 | Lu8W24Ga16 | 17.442 | 16 | −428026.33970 | −0.654 | 4.4245 |
